# Excerpts of the magnetic runs: YbTi6CoSbAuF36 (part 3 of 3)

These runs are our DFT code's, and start from VASP's structure. Unless another functional is named they are based on r²SCAN, with a Hubbard U where the polymorph has one.

The nominal charges in YbTi6CoSbAuF36 are Yb +3, Ti +4, Co +3, Sb +3, Au +3 and F -1.

Unlike fillings after relaxation of the cell and atoms in r²SCAN+U+D4, polymorph S30. The spin orders are calculated on filling 2
state      atoms  volume (Å³ an atom)  space group  E (eV)        gap (eV)  moments (μB)
filling 1  46     13.777               P1           -82823.44292  1.98      Co +2.68 Yb +0.99 Au +0.61
filling 2  46     13.777               P1           -82823.44292  1.98      Co +2.68 Yb -0.99 Au +0.61
filling 3  46     13.754               P1           -82823.25951  1.979     Co +2.66 Yb +0.99 Au +0.61

The same in HSE06+D4, polymorph S30
state      E (eV)        gap (eV)  moments (μB)
filling 2  -82692.3677   2.751     Co +2.67 Yb -0.99 Au +0.63
filling 1  -82692.36752  2.751     Co +2.67 Yb +0.99 Au +0.63
filling 3  -82692.32732  2.672     Co +2.65 Yb +0.99 Au -0.63

The primitive cell to which the supercells and wavevectors below refer, and its spins, polymorph S30
a =   5.4753   0.0064   0.0234  (Å; length 5.475)
b =  -2.1526  11.2768  -0.0553  (Å; length 11.481)
c =  -0.6026  -5.9293  10.2835  (Å; length 11.886)
element  fractional position   moment (μB)
Co       0.9507 0.1557 0.1397  +2.67
Yb       0.3700 0.4904 0.8447  -0.99
Au       0.2155 0.7025 0.4473  +0.61

Collinear spin orders in r²SCAN+U, polymorph S30, with the occupation matrices held (which in tests changed such energies by up to about a third): the lowest 14 of 33, each against parallel spins in its own supercell (rows of the matrix on the primitive cell)
supercell    spins   above parallel (meV a primitive cell)  gap (eV)
100/020/001  uudddu  -1.306                                 1.95
100/010/001  uud     -1.304                                 1.95
100/011/002  uddduu  -1.303                                 1.95
101/010/002  uududd  -1.302                                 1.95
100/020/001  uddduu  -1.302                                 1.95
100/011/002  uudddu  -1.300                                 1.95
100/010/001  udd     -1.300                                 1.95
200/010/001  uudddu  -1.184                                 2.07
101/011/002  uddduu  -1.183                                 2.07
110/020/001  uudddu  -1.183                                 2.07
101/011/002  uudddu  -1.182                                 2.07
101/011/002  uudduu  -1.182                                 2.07
200/010/001  uddduu  -1.182                                 2.07
110/020/001  uddduu  -1.179                                 2.07

The order that is called the lowest from here on, polymorph S30
uud in 100/010/001
It lies 0.002 meV a primitive cell above uudddu in 100/020/001, and is taken because a near-tie goes to the earlier supercell in a fixed list, and to parallel spins.


Our DFT code, HSE06, polymorph S30, the lowest order, run in supercell 100/010/001
Crystal: 46 atoms, lattice volume = 633.750 Å³
Magnetization: 3.0000 μB (201.0000 up, 198.0000 down)
Absolute magnetization: 5.1678 μB (∫|ρ↑−ρ↓|, with the PAW one-centre terms)
E sigma→0 (E₀):  -82688.167920 eV

Our DFT code, HSE06, polymorph S30, a rival (udd in 100/010/001), run in supercell 100/010/001
Crystal: 46 atoms, lattice volume = 633.750 Å³
Magnetization: 1.0000 μB (200.0000 up, 199.0000 down)
Absolute magnetization: 5.1671 μB (∫|ρ↑−ρ↓|, with the PAW one-centre terms)
E sigma→0 (E₀):  -82688.167914 eV

That rival above the lowest order, polymorph S30. It is the closest among the orders that fit one supercell with the lowest, kept their moments before the hybrid and differ from it in the fitted pairs' alignments. The hybrid's difference is rounded to a hundredth of a meV
functional  meV a primitive cell
r²SCAN+U    0.004
HSE06       0.010
other orders that lie below that rival in r²SCAN+U and weren't run in HSE06: 5, the nearest within 0.001 meV of the lowest



The lowest order after its own relaxation in r²SCAN+U+D4, polymorph S30
state         atoms  volume (Å³ an atom)  space group  E (eV)        gap (eV)  moments (μB)
lowest order  46     13.777               P1           -82823.44422  1.985     Co +2.68 Yb +0.99 Au -0.61



Our DFT code, the run with spin–orbit coupling, polymorph S30. Fully relativistic potentials give this energy a zero of its own.
  R²SCAN+U gives a shell that isn't half full too little orbital moment, in an f shell by several times, so its orbital and total
  moments here are unreliable
Magnetization: |M| = 2.9820 μB,  M = (+2.9820, -0.0036, +0.0018) μB
E sigma→0 (E₀):  -82754.221095 eV
--- Hubbard shell moments (per corrected site; Tr N in electrons; μ in μ_B) ---
  shell 0 (Co): Tr N=7.1168  μ_S=(+2.8484, +0.0000, +0.0000)  μ_L=(+0.0974, +0.0017, +0.0013)  μ=(+2.9458, +0.0017, +0.0013)
  shell 1 (Yb): Tr N=12.9771  μ_S=(+0.8940, +0.0004, +0.0001)  μ_L=(+0.6033, +0.0040, -0.0043)  μ=(+1.4973, +0.0044, -0.0041)
  shell 2 (Au): Tr N=9.1745  μ_S=(-0.6481, -0.0025, +0.0020)  μ_L=(-0.1705, -0.0270, +0.0213)  μ=(-0.8186, -0.0295, +0.0233)

Our DFT code, high-frequency dielectric response in HSE06, polymorph S30
The run left the spins that it started with, so it sets no share of exact exchange, and the final method is HSE06+D4.

On the structure relaxed in HSE06+D4, polymorph S30 (46 atoms, P1, 14.052 Å³ an atom). The gaps are between the points of a coarse k-mesh, and so are upper limits
method and order        E (eV)        gap (eV)  net moment (μB)  moments (μB)
HSE06+D4, lowest order  -82692.48413  2.705     3.0              Co +2.66 Yb +0.99 Au -0.63
runs in which some moments turned over or changed size, to under a third, and which so ended in another state than they started in: that relaxation; the first row
the first row thereby came back to the order in which that relaxation began

The lowest order's own cell after that relaxation, and its moments over 0.3 μB, polymorph S30. Some moments turned over or were lost in that relaxation, so this is no longer the lowest order
a =   5.4855   0.0139   0.0258  (Å; length 5.486)
b =  -2.1414  11.4612  -0.1056  (Å; length 11.660)
c =  -0.6072  -6.0734  10.3242  (Å; length 11.994)
element  fractional position   moment (μB)
Co       0.9538 0.1584 0.1395  +2.66
Yb       0.3672 0.4847 0.8439  +0.99
Au       0.2127 0.7031 0.4464  +0.63

Starting structure, polymorph S31, from a relaxation in r²SCAN+rVV10 that didn't meet its tolerances
atoms  volume (Å³ an atom)
46     13.455

Our DFT code, linear response in r²SCAN+U, polymorph S31, in a first state, with U in = Au 4.0 eV, Co 4.0 eV, Yb 4.0 eV, cell repeated 2×1×1
Crystal: 92 atoms, lattice volume = 1237.891 Å³
Co (atom 42 and its equivalents): n₀ = 7.1399, χ₀ = -0.0371 eV⁻¹, χ = -0.0325 eV⁻¹, U = 3.783 eV
Yb (atom 44 and its equivalents): n₀ = 12.9721, χ₀ = -0.0076 eV⁻¹, χ = -0.0074 eV⁻¹, U = 3.770 eV
Au (atom 45 and its equivalents): n₀ = 9.1730, χ₀ = -0.0642 eV⁻¹, χ = -0.0601 eV⁻¹, U = 1.082 eV

Mean energy of the shell's filled levels (eV), polymorph S31, and the U at which r²SCAN+U meets HSE06: U in + (HSE06 − at U in) / (at U in + 1 − at U in)
element  measured from                      HSE06   at U in  at U in + 1  U (eV)
Au       the mean of the filled F p levels  1.261   -0.743   -1.256       none
Yb       the mean of the filled F p levels  -0.461  -0.836   -1.378       3.31

Our DFT code, linear response in r²SCAN+U, polymorph S31, in the lowest state of an earlier search, with U in = Au 4.0 eV, Co 3.78 eV, Yb 3.31 eV, cell repeated 2×1×1
Crystal: 92 atoms, lattice volume = 1237.891 Å³
Co (atom 42 and its equivalents): n₀ = 7.1437, χ₀ = -0.0371 eV⁻¹, χ = -0.0318 eV⁻¹, U = 4.511 eV
Yb (atom 44 and its equivalents): n₀ = 12.9765, χ₀ = -0.0093 eV⁻¹, χ = -0.0091 eV⁻¹, U = 2.254 eV
Au (atom 45 and its equivalents): n₀ = 9.1729, χ₀ = -0.0642 eV⁻¹, χ = -0.0593 eV⁻¹, U = 1.301 eV

Mean energy of the shell's filled levels (eV), polymorph S31, and the U at which r²SCAN+U meets HSE06: U in + (HSE06 − at U in) / (at U in + 1 − at U in)
element  measured from                      HSE06   at U in  at U in + 1  U (eV)
Yb       the mean of the filled F p levels  -0.462  -0.44    -0.997       3.35

Our DFT code, linear response in r²SCAN+U, polymorph S31, in the lowest state of an earlier search, with U in = Au 1.3 eV, Co 4.51 eV, Yb 3.35 eV, cell repeated 2×1×1
Crystal: 92 atoms, lattice volume = 1237.891 Å³
Co (atom 42 and its equivalents): n₀ = 7.1370, χ₀ = -0.0337 eV⁻¹, χ = -0.0300 eV⁻¹, U = 3.663 eV
Yb (atom 44 and its equivalents): n₀ = 12.9763, χ₀ = -0.0092 eV⁻¹, χ = -0.0092 eV⁻¹, U = 0.855 eV
Au (atom 45 and its equivalents): n₀ = 9.1779, χ₀ = -0.0787 eV⁻¹, χ = -0.0704 eV⁻¹, U = 1.505 eV

Mean energy of the shell's filled levels (eV), polymorph S31, and the U at which r²SCAN+U meets HSE06: U in + (HSE06 − at U in) / (at U in + 1 − at U in)
element  measured from                      HSE06   at U in  at U in + 1  U (eV)
Yb       the mean of the filled F p levels  -0.462  -0.458   -1.012       3.36

Our DFT code, linear response in r²SCAN+U, polymorph S31, in the lowest state of the search below, with U in = Au 1.5 eV, Co 3.66 eV, Yb 3.36 eV, cell repeated 2×1×1
Crystal: 92 atoms, lattice volume = 1237.891 Å³
Co (atom 42 and its equivalents): n₀ = 7.1448, χ₀ = -0.0377 eV⁻¹, χ = -0.0322 eV⁻¹, U = 4.541 eV
Yb (atom 44 and its equivalents): n₀ = 12.9764, χ₀ = -0.0092 eV⁻¹, χ = -0.0090 eV⁻¹, U = 2.329 eV
Au (atom 45 and its equivalents): n₀ = 9.1780, χ₀ = -0.0774 eV⁻¹, χ = -0.0692 eV⁻¹, U = 1.536 eV

Mean energy of the shell's filled levels (eV), polymorph S31, and the U at which r²SCAN+U meets HSE06: U in + (HSE06 − at U in) / (at U in + 1 − at U in)
element  measured from                      HSE06   at U in  at U in + 1  U (eV)
Yb       the mean of the filled F p levels  -0.462  -0.467   -1.02        3.35



Occupation-matrix control in r²SCAN+U, polymorph S31, Co with 7 electrons: 12 of 12 starts converged (the shell has 10 high-spin fillings), and the lowest 10 are listed
start                            above lowest (eV an ion)  gap (eV)  moments (μB)
↑ z2 xz yz x2-y2 xy, ↓ yz x2-y2  0.0000                    1.40      Co +2.57 Yb +0.99 Au -0.62
↑ z2 xz yz x2-y2 xy, ↓ z2 xy     0.0001                    1.37      Co +2.57 Yb +0.99 Au +0.62
↑ z2 xz yz x2-y2 xy, ↓ z2 xz     0.0002                    1.37      Co +2.57 Yb -0.99 Au -0.62
↑ z2 xz yz x2-y2 xy, ↓ x2-y2 xy  0.0355                    1.36      Co +2.57 Yb +0.99 Au +0.62
↑ z2 xz yz x2-y2 xy, ↓ yz xy     0.1365                    1.26      Co +2.57 Yb +0.99 Au +0.62
↑ z2 xz yz x2-y2 xy, ↓ z2 yz     0.1366                    1.26      Co +2.57 Yb +0.99 Au +0.62
↑ z2 xz yz x2-y2 xy, ↓ xz xy     0.1638                    1.15      Co +2.57 Yb +0.99 Au +0.62
↑ z2 xz yz x2-y2 xy, ↓ xz yz     0.2871                    1.18      Co +2.57 Yb +0.99 Au +0.62
↑ z2 xz yz x2-y2 xy, ↓ xz x2-y2  0.6737                    0.62      Co +2.57 Yb +0.99 Au +0.62
↑ z2 xz yz x2-y2 xy, ↓ z2 x2-y2  0.8907                    1.80      Co -0.87 Yb +0.99 Au +0.62

Occupation-matrix control in r²SCAN+U, polymorph S31, Yb with 13 electrons: 11 of 11 starts converged (its two orbital bases give 11 distinct high-spin fillings), and the lowest 10 are listed. Heights are counted from the state that the search began with, which lies below them all.
  
start                                                                                     above lowest (eV an ion)  gap (eV)  moments (μB)
↑ x3 y3 z3 x(y2-z2) y(z2-x2) z(x2-y2) xyz, ↓ x3 y3 z3 x(y2-z2) y(z2-x2) z(x2-y2)          0.0005                    1.37      Co +2.57 Yb +0.99 Au +0.62
↑ z3 xz2 yz2 z(x2-y2) xyz x(x2-3y2) y(3x2-y2), ↓ z3 xz2 z(x2-y2) xyz x(x2-3y2) y(3x2-y2)  0.0180                    1.38      Co +2.57 Yb +0.99 Au +0.62
↑ x3 y3 z3 x(y2-z2) y(z2-x2) z(x2-y2) xyz, ↓ x3 y3 z3 x(y2-z2) z(x2-y2) xyz               0.0192                    1.38      Co +2.57 Yb +0.99 Au +0.62
↑ x3 y3 z3 x(y2-z2) y(z2-x2) z(x2-y2) xyz, ↓ x3 y3 z3 x(y2-z2) y(z2-x2) xyz               0.0361                    1.36      Co +2.57 Yb +0.99 Au +0.62
↑ z3 xz2 yz2 z(x2-y2) xyz x(x2-3y2) y(3x2-y2), ↓ z3 yz2 z(x2-y2) xyz x(x2-3y2) y(3x2-y2)  0.0597                    1.33      Co +2.57 Yb +0.99 Au +0.62
↑ x3 y3 z3 x(y2-z2) y(z2-x2) z(x2-y2) xyz, ↓ x3 y3 z3 y(z2-x2) z(x2-y2) xyz               0.0619                    1.33      Co +2.57 Yb +0.99 Au +0.62
↑ x3 y3 z3 x(y2-z2) y(z2-x2) z(x2-y2) xyz, ↓ y3 z3 x(y2-z2) y(z2-x2) z(x2-y2) xyz         0.1964                    1.11      Co +2.57 Yb +0.99 Au +0.62
↑ x3 y3 z3 x(y2-z2) y(z2-x2) z(x2-y2) xyz, ↓ x3 y3 x(y2-z2) y(z2-x2) z(x2-y2) xyz         0.2029                    1.09      Co +2.57 Yb +0.99 Au +0.62
↑ x3 y3 z3 x(y2-z2) y(z2-x2) z(x2-y2) xyz, ↓ x3 z3 x(y2-z2) y(z2-x2) z(x2-y2) xyz         0.2157                    1.08      Co +2.57 Yb +0.99 Au +0.62
↑ z3 xz2 yz2 z(x2-y2) xyz x(x2-3y2) y(3x2-y2), ↓ z3 xz2 yz2 z(x2-y2) xyz x(x2-3y2)        0.3531                    0.75      Co +2.57 Yb +0.99 Au +0.62

Occupation-matrix control in r²SCAN+U, polymorph S31, Au with 9 electrons: 5 of 5 starts converged (the shell has 5 high-spin fillings), and the lowest 5 are listed
start                                  above lowest (eV an ion)  gap (eV)  moments (μB)
↑ z2 xz yz x2-y2 xy, ↓ z2 xz yz xy     0.0000                    1.37      Co +2.57 Yb +0.99 Au +0.62
↑ z2 xz yz x2-y2 xy, ↓ z2 xz yz x2-y2  0.0002                    1.37      Co +2.57 Yb +0.99 Au +0.62
↑ z2 xz yz x2-y2 xy, ↓ xz yz x2-y2 xy  0.0280                    1.37      Co +2.57 Yb +0.99 Au +0.62
↑ z2 xz yz x2-y2 xy, ↓ z2 yz x2-y2 xy  0.0397                    1.35      Co +2.57 Yb +0.99 Au +0.62
↑ z2 xz yz x2-y2 xy, ↓ z2 xz x2-y2 xy  0.0408                    1.36      Co +2.57 Yb +0.99 Au +0.62

U-ramping in r²SCAN+U, polymorph S31
share of U  E (eV)        gap (eV)
0           -82822.09844  0.052
0.1         -82821.97433  0.061
0.2         -82821.85828  0.071
0.4         -82821.65004  0.098
0.6         -82821.47999  0.19
0.8         -82821.32958  0.775
1           -82821.18525  1.368

The routes to the ground state at that U, polymorph S31. Each is named for its start, which the run is free to leave. The fillings tried have the nominal charge's count of electrons, or one within an electron of it. Where none of them beat the state that the search began with, an element's lowest filling is that state's
route                          E (eV)        gap (eV)  moments (μB)
lowest of all                  -82821.18568  1.401     Co +2.57 Yb +0.99 Au -0.62
each element's lowest filling  -82821.18555  1.371     Co +2.57 Yb +0.99 Au +0.62
Our code's search              -82821.18555  1.373     Co +2.57 Yb +0.99 Au +0.62
U-ramping                      -82821.18525  1.368     Co +2.57 Yb +0.99 Au +0.62

Unlike fillings after relaxation of the cell and atoms in r²SCAN+U+D4, polymorph S31. The spin orders are calculated on filling 2
state      atoms  volume (Å³ an atom)  space group  E (eV)        gap (eV)  moments (μB)
filling 1  46     13.835               P1           -82823.42903  1.882     Co +2.63 Yb +0.99 Au +0.63
filling 2  46     13.835               P1           -82823.42904  1.883     Co +2.63 Yb +0.99 Au +0.63
filling 3  46     13.825               P1           -82823.40057  1.865     Co +2.63 Yb +0.99 Au +0.63

The same in HSE06+D4, polymorph S31
state      E (eV)        gap (eV)  moments (μB)
filling 2  -82692.27092  2.196     Co +2.63 Yb +0.99 Au +0.64
filling 3  -82692.24799  2.134     Co +2.63 Yb +0.99 Au -0.64

The primitive cell to which the supercells and wavevectors below refer, and its spins, polymorph S31
a =   5.4835  -0.0129  -0.0008  (Å; length 5.484)
b =   0.2818  11.3269  -0.0181  (Å; length 11.330)
c =   0.9119   5.4610  10.2371  (Å; length 11.638)
element  fractional position   moment (μB)
Co       0.9592 0.9792 0.8636  +2.63
Yb       0.3087 0.3466 0.1780  +0.99
Au       0.3786 0.6122 0.6220  +0.62

Collinear spin orders in r²SCAN+U, polymorph S31, with the occupation matrices held (which in tests changed such energies by up to about a third): the lowest 14 of 35, each against parallel spins in its own supercell (rows of the matrix on the primitive cell)
supercell    spins   above parallel (meV a primitive cell)  gap (eV)
110/020/001  uuuddd  -0.538                                 1.98
101/010/002  ududud  -0.532                                 1.98
101/011/002  ududud  -0.530                                 1.98
200/010/001  uuuddd  -0.529                                 1.98
101/011/002  uudddu  -0.517                                 1.98
101/010/002  uudddu  -0.515                                 1.98
110/020/001  uddduu  -0.511                                 1.98
101/010/002  uuudud  -0.492                                 1.98
101/010/002  uudduu  -0.479                                 1.98
101/010/002  uuuddd  -0.451                                 1.98
110/020/001  uuuudd  -0.448                                 1.95
101/010/002  uududu  -0.447                                 1.95
110/020/001  ududud  -0.447                                 1.98
110/020/001  uudddu  -0.444                                 1.98

The order that is called the lowest from here on, polymorph S31
ududud in 101/010/002
It lies 0.006 meV a primitive cell above uuuddd in 110/020/001, and is taken because a near-tie goes to the earlier supercell in a fixed list, and to parallel spins.

Heisenberg fit, E = −Σ J s·s′ over pairs of unit spins within 8.77 Å, polymorph S31: 35 orders, rms energy 0.338 meV, rms miss of an order that is left out 0.006 meV
pair   distance (Å)  pairs a cell  J (meV)  error (meV)
Au–Au  5.48–5.48     1             -0.180   0.001
Au–Co  6.33–6.33     1             -0.001   0.001
Au–Co  6.74–6.74     1             -0.000   0.001
Au–Co  6.95–7.13     2             0.003    0.000
Au–Co  8.19–8.29     2             -0.000   0.000
Au–Yb  5.70–5.70     1             -0.010   0.001
Au–Yb  7.13–7.13     1             0.000    0.001
Au–Yb  7.47–7.47     1             -0.000   0.001
Au–Yb  7.87–7.94     2             -0.024   0.000
Au–Yb  8.46–8.46     1             -0.000   0.001
Co–Co  5.48–5.48     1             -0.038   0.001
Co–Yb  6.65–6.65     1             0.001    0.001
Co–Yb  7.08–7.21     3             0.002    0.000
Co–Yb  7.42–7.42     1             -0.001   0.001
Co–Yb  8.14–8.14     1             0.001    0.001
Yb–Yb  5.48–5.48     1             0.000    0.001




Classical Monte Carlo on the fitted couplings, without anisotropy, polymorph S31. The order parameter m is the root of the spins' share in their strongest wavevector, and the other columns are the largest cell's. χ is from the net moment's mean square with nothing subtracted, so in a cell with a net moment it grows with the cell
T (K)   m, 384 spins  m, 1296 spins  m, 3840 spins  C (k_B a spin)  χ (μB/T a spin)  net moment / saturation  wavevector
0.033   0.807         0.823          0.821          1.00            0.929            0.004                    0.5 0.5 0
0.0438  0.623         0.713          0.731          1.04            0.868            0.004                    0.5 0.5 0
0.0581  0.604         0.579          0.587          0.93            0.937            0.005                    0.5 0.5 0
0.0771  0.496         0.439          0.332          1.04            0.919            0.006                    0.5 0.4 0.875
0.102   0.461         0.352          0.296          1.21            0.976            0.007                    0.5 0.3 0.875
0.136   0.396         0.319          0.212          1.24            0.984            0.008                    0.5 0.4 0
0.18    0.366         0.258          0.187          0.90            0.937            0.009                    0.5 0.2 0.625

Peaks in that Monte Carlo, polymorph S31
spins  peak of m's variance (K)  maximum of smoothed C (K)  its height (k_B a spin)
384    0.06                      0.0623                     1.16
1296   0.06                      0.0888                     1.19
3840   0.08                      0.0888                     1.24
peak of m's variance for 8 sets of couplings drawn from the fit's errors, each cooled through half as many temperatures, 384 spins (K): 0.06, 0.1, 0.04, 0.06, 0.11, 0.1, 0.14, 0.07
their standard deviation (K): 0.03
m at the lowest temperature (0.033 K), from the smallest cell to the largest: 0.807, 0.823, 0.821
the largest cell's strongest wavevector at the 13 temperatures below the peak: 0.5 0.5 0 at 10; 0.5 0.4 0.875 at 3
its highest m there: 0.821

The lowest order after its own relaxation in r²SCAN+U+D4, polymorph S31. A supercell has its own k-mesh, so this energy doesn't compare with the primitive cell's
state         atoms  volume (Å³ an atom)  space group  E (eV)         gap (eV)  moments (μB)
lowest order  92     13.835               P1           -165646.85928  1.977     Co +2.63,-2.63 Yb -0.99,+0.99 Au +0.62,-0.62



Our DFT code, the run with spin–orbit coupling, polymorph S31. Fully relativistic potentials give this energy a zero of its own.
  R²SCAN+U gives a shell that isn't half full too little orbital moment, in an f shell by several times, so its orbital and total
  moments here are unreliable
Magnetization: |M| = 0.0000 μB,  M = (+0.0000, +0.0000, +0.0000) μB
E sigma→0 (E₀):  -165508.499809 eV
--- Hubbard shell moments (per corrected site; Tr N in electrons; μ in μ_B) ---
  shell 0 (Co): Tr N=7.1321  μ_S=(+2.8304, +0.0000, -0.0000)  μ_L=(+0.1022, -0.0002, -0.0006)  μ=(+2.9325, -0.0001, -0.0006)
  shell 1 (Yb): Tr N=12.9769  μ_S=(+0.8941, -0.0000, -0.0004)  μ_L=(+0.6013, -0.0067, -0.0024)  μ=(+1.4953, -0.0068, -0.0028)
  shell 2 (Au): Tr N=9.1605  μ_S=(+0.6566, +0.0066, -0.0005)  μ_L=(+0.1884, +0.0668, -0.0040)  μ=(+0.8450, +0.0734, -0.0045)
  shell 3 (Co): Tr N=7.1321  μ_S=(-2.8304, -0.0000, +0.0000)  μ_L=(-0.1022, +0.0002, +0.0006)  μ=(-2.9325, +0.0001, +0.0006)
  shell 4 (Yb): Tr N=12.9769  μ_S=(-0.8941, +0.0000, +0.0004)  μ_L=(-0.6013, +0.0067, +0.0024)  μ=(-1.4953, +0.0068, +0.0028)
  (the other shells' lines are left out)

Our DFT code, high-frequency dielectric tensor by linear response in HSE06, polymorph S31, and the hybrid's share of exact exchange
  2.378    0.006   -0.003
  0.006    2.262    0.022
 -0.003    0.022    2.364
3 / trace = 3 / 7.005 = 0.428

On the structure relaxed in r2SCAN+EpsX+D4, polymorph S31 (92 atoms, P1, 13.568 Å³ an atom). The gaps are between the points of a coarse k-mesh, and so are upper limits
method and order                E (eV)         gap (eV)  net moment (μB)  moments (μB)
r2SCAN+EpsX+D4, lowest order    -165544.38998  6.339     0.0              Co +2.68,-2.68 Yb -1.00,+1.00 Au +0.69,-0.69
r2SCAN+EpsX+D4, parallel spins  -165544.38974  6.219     10.0             Co +2.68,+2.68 Yb +1.00,+1.00 Au +0.69,+0.69
HSE06+D4, lowest order          -165384.19434  2.343     0.0              Co +2.62,-2.62 Yb -0.99,+0.99 Au +0.64,-0.64

The lowest order's own cell after that relaxation, and its moments over 0.3 μB, polymorph S31
a =  10.9314  -0.0120   0.0088  (Å; length 10.931)
b =  -0.2949 -11.2108   0.0007  (Å; length 11.215)
c =   4.5402  -5.4274 -10.1813  (Å; length 12.399)
element  fractional position   moment (μB)
Co       0.9118 0.0201 0.1355  +2.68
Yb       0.2427 0.6533 0.8227  -1.00
Au       0.5030 0.3877 0.3775  +0.69
Co       0.4118 0.0201 0.1355  -2.68
Yb       0.7427 0.6533 0.8227  +1.00
Au       0.0030 0.3877 0.3775  -0.69

Starting structure, polymorph S60, from a relaxation in r²SCAN+rVV10 that didn't meet its tolerances
atoms  volume (Å³ an atom)
46     14.320

Our DFT code, linear response in r²SCAN+U, polymorph S60, in a first state, with U in = Au 4.0 eV, Co 4.0 eV, Yb 4.0 eV, cell repeated 1×1×1
Crystal: 46 atoms, lattice volume = 658.702 Å³
Co (atom 42 and its equivalents): n₀ = 7.1378, χ₀ = -0.0369 eV⁻¹, χ = -0.0316 eV⁻¹, U = 4.615 eV
Yb (atom 44 and its equivalents): n₀ = 12.9771, χ₀ = -0.0092 eV⁻¹, χ = -0.0090 eV⁻¹, U = 2.306 eV
Au (atom 45 and its equivalents): n₀ = 9.1968, χ₀ = -0.0663 eV⁻¹, χ = -0.0612 eV⁻¹, U = 1.255 eV

Mean energy of the shell's filled levels (eV), polymorph S60, and the U at which r²SCAN+U meets HSE06: U in + (HSE06 − at U in) / (at U in + 1 − at U in)
element  measured from                      HSE06   at U in  at U in + 1  U (eV)
Yb       the mean of the filled F p levels  -0.337  -0.674   -1.229       3.39

Our DFT code, linear response in r²SCAN+U, polymorph S60, in the lowest state of an earlier search, with U in = Au 1.25 eV, Co 4.62 eV, Yb 3.39 eV, cell repeated 1×1×1
Crystal: 46 atoms, lattice volume = 658.702 Å³
Co (atom 42 and its equivalents): n₀ = 7.1324, χ₀ = -0.0339 eV⁻¹, χ = -0.0305 eV⁻¹, U = 3.305 eV
Yb (atom 44 and its equivalents): n₀ = 12.9783, χ₀ = -0.0104 eV⁻¹, χ = -0.0104 eV⁻¹, U = 0.392 eV
Au (atom 45 and its equivalents): n₀ = 9.2072, χ₀ = -0.0812 eV⁻¹, χ = -0.0728 eV⁻¹, U = 1.416 eV

Our DFT code, linear response in r²SCAN+U, polymorph S60, in the lowest state of an earlier search, with U in = Au 1.42 eV, Co 3.31 eV, Yb 3.39 eV, cell repeated 1×1×1
Crystal: 46 atoms, lattice volume = 658.702 Å³
Co (atom 42 and its equivalents): n₀ = 7.1437, χ₀ = -0.0410 eV⁻¹, χ = -0.0343 eV⁻¹, U = 4.813 eV
Yb (atom 44 and its equivalents): n₀ = 12.9784, χ₀ = -0.0104 eV⁻¹, χ = -0.0102 eV⁻¹, U = 1.396 eV
Au (atom 45 and its equivalents): n₀ = 9.2072, χ₀ = -0.0800 eV⁻¹, χ = -0.0717 eV⁻¹, U = 1.440 eV

Mean energy of the shell's filled levels (eV), polymorph S60, and the U at which r²SCAN+U meets HSE06: U in + (HSE06 − at U in) / (at U in + 1 − at U in)
element  measured from                      HSE06   at U in  at U in + 1  U (eV)
Yb       the mean of the filled F p levels  -0.337  -0.348   -0.898       3.37

Our DFT code, linear response in r²SCAN+U, polymorph S60, in the lowest state of the search below, with U in = Au 1.44 eV, Co 4.81 eV, Yb 3.37 eV, cell repeated 1×1×1
Crystal: 46 atoms, lattice volume = 658.702 Å³
Co (atom 42 and its equivalents): n₀ = 7.1309, χ₀ = -0.0331 eV⁻¹, χ = -0.0288 eV⁻¹, U = 4.417 eV
Yb (atom 44 and its equivalents): n₀ = 12.9784, χ₀ = -0.0104 eV⁻¹, χ = -0.0103 eV⁻¹, U = 1.435 eV
Au (atom 45 and its equivalents): n₀ = 9.2071, χ₀ = -0.0798 eV⁻¹, χ = -0.0716 eV⁻¹, U = 1.437 eV

Mean energy of the shell's filled levels (eV), polymorph S60, and the U at which r²SCAN+U meets HSE06: U in + (HSE06 − at U in) / (at U in + 1 − at U in)
element  measured from                      HSE06   at U in  at U in + 1  U (eV)
Yb       the mean of the filled F p levels  -0.337  -0.353   -0.89        3.34

U by element, polymorph S60. The U used comes from the state before the last search, as the mean over that element's sites, and the last column is how far it moves when recalculated in that search's lowest state
element  U used (eV)  from              change (eV)
Au       1.44         linear response   0.0
Co       4.81         linear response   -0.39
Yb       3.37         matched to HSE06  -0.03

Occupation-matrix control in r²SCAN+U, polymorph S60, Co with 7 electrons: 12 of 12 starts converged (the shell has 10 high-spin fillings), and the lowest 10 are listed. Heights are counted from the state that the search began with, which lies below them all
start                            above lowest (eV an ion)  gap (eV)  moments (μB)
↑ z2 xz yz x2-y2 xy, ↓ x2-y2 xy  0.0032                    1.88      Co -2.63 Yb +0.99 Au +0.55
↑ z2 xz yz x2-y2 xy, ↓ z2 yz     0.0035                    1.88      Co +2.63 Yb +0.99 Au +0.55
↑ z2 xz yz x2-y2 xy, ↓ xz xy     0.2138                    1.88      Co +2.63 Yb +0.99 Au +0.55
↑ z2 xz yz x2-y2 xy, ↓ yz xy     0.2996                    1.91      Co +2.63 Yb -0.99 Au +0.55
↑ z2 xz yz x2-y2 xy, ↓ z2 xy     0.6936                    1.41      Co +2.63 Yb +0.99 Au +0.55
↑ z2 xz yz x2-y2 xy, ↓ yz x2-y2  0.7373                    1.23      Co +2.63 Yb +0.99 Au +0.55
↑ z2 xz yz x2-y2 xy, ↓ z2 xz     0.7523                    1.19      Co +2.63 Yb +0.99 Au +0.55
↑ z2 xz yz x2-y2 xy, ↓ xz x2-y2  0.7523                    1.18      Co +2.63 Yb +0.99 Au +0.55
↑ z2 xz yz x2-y2 xy, ↓ xz yz     0.9814                    1.91      Co +0.88 Yb -0.98 Au +0.55
↑ z2 xz yz x2-y2 xy, ↓ z2 x2-y2  1.5725                    1.20      Co +2.63 Yb +0.99 Au +0.55

Occupation-matrix control in r²SCAN+U, polymorph S60, Yb with 13 electrons: 11 of 11 starts converged (its two orbital bases give 11 distinct high-spin fillings), and the lowest 10 are listed.
  
start                                                                                     above lowest (eV an ion)  gap (eV)  moments (μB)
↑ z3 xz2 yz2 z(x2-y2) xyz x(x2-3y2) y(3x2-y2), ↓ z3 yz2 z(x2-y2) xyz x(x2-3y2) y(3x2-y2)  0.0000                    1.92      Co +2.63 Yb +0.98 Au -0.55
↑ x3 y3 z3 x(y2-z2) y(z2-x2) z(x2-y2) xyz, ↓ x3 z3 x(y2-z2) y(z2-x2) z(x2-y2) xyz         0.0114                    1.92      Co +2.63 Yb +0.99 Au -0.55
↑ z3 xz2 yz2 z(x2-y2) xyz x(x2-3y2) y(3x2-y2), ↓ z3 xz2 yz2 z(x2-y2) xyz x(x2-3y2)        0.0292                    1.91      Co +2.63 Yb -0.99 Au -0.55
↑ z3 xz2 yz2 z(x2-y2) xyz x(x2-3y2) y(3x2-y2), ↓ z3 xz2 z(x2-y2) xyz x(x2-3y2) y(3x2-y2)  0.0517                    1.91      Co +2.63 Yb +0.99 Au +0.55
↑ x3 y3 z3 x(y2-z2) y(z2-x2) z(x2-y2) xyz, ↓ x3 y3 z3 x(y2-z2) z(x2-y2) xyz               0.0521                    1.91      Co +2.63 Yb +0.99 Au +0.55
↑ x3 y3 z3 x(y2-z2) y(z2-x2) z(x2-y2) xyz, ↓ x3 y3 z3 x(y2-z2) y(z2-x2) xyz               0.0583                    1.91      Co +2.63 Yb +0.99 Au +0.55
↑ x3 y3 z3 x(y2-z2) y(z2-x2) z(x2-y2) xyz, ↓ x3 y3 z3 y(z2-x2) z(x2-y2) xyz               0.0902                    1.88      Co +2.63 Yb +1.00 Au +0.55
↑ x3 y3 z3 x(y2-z2) y(z2-x2) z(x2-y2) xyz, ↓ x3 y3 z3 x(y2-z2) y(z2-x2) z(x2-y2)          0.0941                    1.90      Co +2.63 Yb +1.00 Au +0.55
↑ x3 y3 z3 x(y2-z2) y(z2-x2) z(x2-y2) xyz, ↓ y3 z3 x(y2-z2) y(z2-x2) z(x2-y2) xyz         0.1474                    1.77      Co +2.63 Yb +0.99 Au +0.55
↑ x3 y3 z3 x(y2-z2) y(z2-x2) z(x2-y2) xyz, ↓ x3 y3 x(y2-z2) y(z2-x2) z(x2-y2) xyz         0.1705                    1.77      Co +2.63 Yb +0.99 Au +0.55

Occupation-matrix control in r²SCAN+U, polymorph S60, Au with 9 electrons: 5 of 5 starts converged (the shell has 5 high-spin fillings), and the lowest 5 are listed
start                                  above lowest (eV an ion)  gap (eV)  moments (μB)
↑ z2 xz yz x2-y2 xy, ↓ z2 xz x2-y2 xy  0.0000                    1.88      Co +2.63 Yb -0.99 Au -0.55
↑ z2 xz yz x2-y2 xy, ↓ xz yz x2-y2 xy  0.0014                    1.88      Co +2.63 Yb +0.99 Au +0.55
↑ z2 xz yz x2-y2 xy, ↓ z2 xz yz xy     0.0014                    1.88      Co +2.63 Yb +0.99 Au +0.55
↑ z2 xz yz x2-y2 xy, ↓ z2 xz yz x2-y2  0.0014                    1.88      Co +2.63 Yb +0.99 Au +0.55
↑ z2 xz yz x2-y2 xy, ↓ z2 yz x2-y2 xy  0.0022                    1.88      Co +2.63 Yb +0.99 Au +0.55

U-ramping in r²SCAN+U, polymorph S60
share of U  E (eV)        gap (eV)
0           -82821.92136  0.076
0.1         -82821.90023  0.092
0.2         -82821.78067  0.11
0.4         -82821.58312  0.341
0.6         -82821.2433   0.847
0.8         -82821.07564  1.454
1           -82821.07843  1.882

The routes to the ground state at that U, polymorph S60. Each is named for its start, which the run is free to leave. The fillings tried have the nominal charge's count of electrons, or one within an electron of it. Where none of them beat the state that the search began with, an element's lowest filling is that state's
route                          E (eV)        gap (eV)  moments (μB)
lowest of all                  -82821.09037  1.919     Co +2.63 Yb +0.98 Au -0.55
each element's lowest filling  -82821.08557  1.877     Co +2.63 Yb +0.99 Au +0.55
Our code's search              -82821.08558  1.878     Co +2.63 Yb +0.99 Au +0.55
U-ramping                      -82821.07843  1.882     Co +2.63 Yb -0.99 Au -0.55

Unlike fillings after relaxation of the cell and atoms in r²SCAN+U+D4, polymorph S60. The spin orders are calculated on filling 1
state      atoms  volume (Å³ an atom)  space group  E (eV)        gap (eV)  moments (μB)
filling 1  46     14.691               P1           -82823.11478  1.908     Co +2.66 Yb +0.99 Au +0.56
filling 2  46     14.7                 P1           -82823.10571  1.908     Co +2.66 Yb +0.99 Au +0.56
filling 3  46     14.692               P1           -82823.11477  1.907     Co +2.66 Yb +0.99 Au +0.56

The primitive cell to which the supercells and wavevectors below refer, and its spins, polymorph S60
a =   7.9675  -0.0276  -0.0043  (Å; length 7.968)
b =  -1.0881   8.8685   0.0146  (Å; length 8.935)
c =  -1.6455  -0.3729   9.5685  (Å; length 9.716)
element  fractional position   moment (μB)
Co       0.6337 0.3477 0.1640  +2.66
Yb       0.0546 0.9436 0.0211  +0.99
Au       0.1387 0.8949 0.6427  +0.56

Collinear spin orders in r²SCAN+U, polymorph S60, with the occupation matrices held (which in tests changed such energies by up to about a third): the lowest 14 of 20, each against parallel spins in its own supercell (rows of the matrix on the primitive cell)
supercell    spins   above parallel (meV a primitive cell)  gap (eV)
101/011/002  uuuddd  -4.205                                 1.93
100/010/001  uud     -4.191                                 1.93
100/010/002  uddduu  -4.104                                 1.94
110/020/001  ududud  -4.093                                 1.94
101/010/002  uuuddd  -4.076                                 1.93
100/020/001  uudddu  -4.076                                 1.93
100/011/002  uuuddd  -3.451                                 1.93
200/010/001  uudddu  -3.428                                 1.93
100/020/001  ududud  -3.334                                 1.93
101/010/002  uddduu  -3.334                                 1.93
110/020/001  uudddu  -3.316                                 1.93
101/011/002  uddduu  -3.216                                 1.93
100/010/001  udu     -3.206                                 1.92
101/011/002  ududud  -0.990                                 1.92

The order that is called the lowest from here on, polymorph S60
uud in 100/010/001
It lies 0.014 meV a primitive cell above uuuddd in 101/011/002, and is taken because a near-tie goes to the earlier supercell in a fixed list, and to parallel spins.

Heisenberg fit, E = −Σ J s·s′ over pairs of unit spins within 7.0 Å, polymorph S60: 20 orders, rms energy 3.024 meV, rms miss of an order that is left out 0.536 meV
pair   distance (Å)  pairs a cell  J (meV)         error (meV)
Au–Co  6.79–6.79     1             -0.105          0.090
Au–Yb  3.88–3.88     1             -1.670          0.091
Au–Yb  5.99–5.99     1             -0.036          0.070
Co–Yb  5.45–5.45     1             -0.083          0.079
Co–Yb  5.54–5.54     1             -0.093          0.082
Co–Yb  6.23–6.23     1             not determined

Our DFT code, HSE06, polymorph S60, the lowest order, run in supercell 101/011/002
Crystal: 92 atoms, lattice volume = 1351.611 Å³
Magnetization: 6.0000 μB (402.0000 up, 396.0000 down)
Absolute magnetization: 10.2355 μB (∫|ρ↑−ρ↓|, with the PAW one-centre terms)
E sigma→0 (E₀):  -165376.815073 eV

Our DFT code, HSE06, polymorph S60, a rival (uuuddd in 101/011/002), run in supercell 101/011/002
Crystal: 92 atoms, lattice volume = 1351.611 Å³
Magnetization: 0.0000 μB (399.0000 up, 399.0000 down)
Absolute magnetization: 10.2358 μB (∫|ρ↑−ρ↓|, with the PAW one-centre terms)
E sigma→0 (E₀):  -165376.815101 eV

That rival above the lowest order, polymorph S60. It is the closest among the orders that fit one supercell with the lowest, kept their moments before the hybrid and differ from it in the fitted pairs' alignments. The hybrid's difference is rounded to a hundredth of a meV
functional  meV a primitive cell
r²SCAN+U    -0.014
HSE06       -0.010

Classical Monte Carlo on the fitted couplings, without anisotropy, polymorph S60. Those that aren't determined keep the damped fit's own values. The order parameter m is the root of the spins' share in their strongest wavevector, and the other columns are the largest cell's. χ is from the net moment's mean square with nothing subtracted, so in a cell with a net moment it grows with the cell
T (K)  m, 432 spins  m, 1152 spins  m, 3600 spins  C (k_B a spin)  χ (μB/T a spin)  net moment / saturation  wavevector
0.146  0.758         0.745          0.748          1.06            0.96             0.009                    0.5 0.5 0
0.194  0.585         0.653          0.632          1.33            0.916            0.010                    0.5 0.5 0
0.257  0.453         0.357          0.298          0.95            1.05             0.012                    0.5 0.5 0
0.341  0.274         0.189          0.134          0.81            0.988            0.014                    0.5 0.4 0
0.453  0.235         0.157          0.098          0.88            0.901            0.015                    0.5 0.3 0

Peaks in that Monte Carlo, polymorph S60
spins  peak of m's variance (K)  maximum of smoothed C (K)  its height (k_B a spin)
432    0.23                      0.194                      1.48
1152   0.21                      0.157                      1.20
3600   0.24                      0.223                      1.24
peak of m's variance for 8 sets of couplings drawn from the fit's errors, each cooled through half as many temperatures, 432 spins (K): 0.39, 0.55, 0.49, 0.38, 0.61, 0.52, 0.81, 0.91
their standard deviation (K): 0.19
m at the lowest temperature (0.146 K), from the smallest cell to the largest: 0.758, 0.745, 0.748
the largest cell's strongest wavevector at the 8 temperatures below the peak: 0.5 0.5 0 at 8
its highest m there: 0.748

The lowest order after its own relaxation in r²SCAN+U+D4, polymorph S60
state         atoms  volume (Å³ an atom)  space group  E (eV)        gap (eV)  moments (μB)
lowest order  46     14.691               P1           -82823.11904  1.929     Co +2.66 Yb +0.98 Au -0.55



Our DFT code, the run with spin–orbit coupling, polymorph S60. Fully relativistic potentials give this energy a zero of its own.
  R²SCAN+U gives a shell that isn't half full too little orbital moment, in an f shell by several times, so its orbital and total
  moments here are unreliable
Magnetization: |M| = 2.9669 μB,  M = (+2.9668, +0.0058, -0.0247) μB
E sigma→0 (E₀):  -82754.060646 eV
--- Hubbard shell moments (per corrected site; Tr N in electrons; μ in μ_B) ---
  shell 0 (Co): Tr N=7.1206  μ_S=(+2.8420, +0.0001, -0.0002)  μ_L=(+0.1006, +0.0015, -0.0065)  μ=(+2.9425, +0.0016, -0.0067)
  shell 1 (Yb): Tr N=12.9807  μ_S=(+0.8911, -0.0003, -0.0001)  μ_L=(+0.6126, -0.0088, +0.0015)  μ=(+1.5038, -0.0092, +0.0014)
  shell 2 (Au): Tr N=9.1878  μ_S=(-0.6283, +0.0050, -0.0196)  μ_L=(-0.3491, +0.0534, -0.1700)  μ=(-0.9774, +0.0584, -0.1895)

Our DFT code, high-frequency dielectric tensor by linear response in HSE06, polymorph S60, and the hybrid's share of exact exchange
  2.231    0.017   -0.012
  0.017    2.254   -0.012
 -0.012   -0.012    2.258
3 / trace = 3 / 6.742 = 0.445

On the structure relaxed in r2SCAN+EpsX+D4, polymorph S60 (46 atoms, P1, 14.418 Å³ an atom). The gaps are between the points of a coarse k-mesh, and so are upper limits
method and order                E (eV)        gap (eV)  net moment (μB)  moments (μB)
r2SCAN+EpsX+D4, lowest order    -82770.09224  6.66      3.0              Co +2.69 Yb +1.00 Au -0.61
r2SCAN+EpsX+D4, parallel spins  -82770.09095  6.667     5.0              Co +2.69 Yb +1.00 Au +0.61
HSE06+D4, lowest order          -82692.0188   2.523     3.0              Co +2.64 Yb +0.99 Au -0.56

The lowest order's own cell after that relaxation, and its moments over 0.3 μB, polymorph S60
a =   7.9303  -0.0271   0.0152  (Å; length 7.930)
b =  -1.0827   8.7955   0.0169  (Å; length 8.862)
c =  -1.6145  -0.3645   9.5088  (Å; length 9.652)
element  fractional position   moment (μB)
Co       0.6354 0.3470 0.1638  +2.69
Yb       0.0567 0.9434 0.0220  +1.00
Au       0.1446 0.8935 0.6428  -0.61
